# A search for the whole electrode reaction for F1-1: MnSn4HN3

Its self-consistent runs, the preliminary ones and those for corrections included. Energies and band edges depend on the cutoff and k-points, and different programs and functionals share no zero
| Program | Functional | Cutoff (eV) | Cell | Å³/atom | k-points | Energy (eV) | Pressure (GPa) | Largest force (eV/Å) |
| --- | --- | --- | --- | --- | --- | --- | --- | --- |
| VASP | r2scan+rvv10 (spin) | 500 | N4 | 22.291 | 15 | −36.05273 |  | 0.8849 |
| VASP | r2scan+rvv10 | 600 | N4 | 20.298 | 9 | −36.10098 | 0.019 | 0.0264 |
| VASP | r2scan+rvv10 | 600 | N4 | 20.020 | 9 | −36.10134 | 0.048 | 0.0305 |
| VASP | r2scan+rvv10 | 600 | N4 | 20.020 | 39 | −36.10165 | −0.016 | 0.0299 |
| VASP | r2scan+rvv10 (spin) | 500 | H12N4 | 7.914 | 8 | −82.50638 |  | 0.1259 |
| VASP | r2scan+rvv10 | 600 | H12N4 | 7.282 | 6 | −82.60072 | −0.082 | 0.0177 |
| VASP | r2scan+rvv10 | 600 | H12N4 | 7.282 | 22 | −82.60153 | −0.387 | 0.0177 |
| VASP | r2scan+rvv10 (spin) | 500 | Mn1N1 | 9.319 | 16 | −26.23013 |  | 0.0000 |
| VASP | r2scan+rvv10 (spin) | 600 | Mn1N1 | 9.189 | 47 | −26.25809 | 0.049 | 0.0000 |
| VASP | r2scan+rvv10 (spin) | 500 | Mn2N2 | 9.189 | 144 | −52.73777 |  | 0.0000 |
| VASP | r2scan+rvv10 (spin) | 500 | Mn1N1 | 9.189 | 104 | −26.24740 |  | 0.0000 |
| VASP | r2scan+rvv10 (spin) | 500 | Mn1N1 | 9.189 | 84 | −26.24663 |  | 0.0000 |
| VASP | r2scan+rvv10 (spin) | 500 | Mn2N2 | 9.189 | 144 | −51.90851 |  | 0.0000 |
| VASP | r2scan+rvv10 (spin) | 500 | Mn4N4 | 9.189 | 89 | −105.03354 |  | 0.0000 |
| VASP | r2scan+rvv10 (spin) | 500 | Mn1N1 | 9.189 | 119 | −26.24878 |  | 0.0000 |
| VASP | r2scan+rvv10 (spin) | 500 | Mn4N4 | 9.189 | 98 | −104.74776 |  | 0.8227 |
| VASP | r2scan+rvv10 (spin) | 600 | Mn2N2 | 9.164 | 30 | −52.77361 | −0.189 | 0.0000 |
| VASP | r2scan+rvv10 (spin) | 600 | Mn2N2 | 9.164 | 275 | −52.75892 | −0.918 | 0.0000 |
| VASP | r2scan+rvv10 (spin) | 500 | Li1H1 | 8.104 | 20 | −8.42751 |  | 0.0000 |
| VASP | r2scan+rvv10 | 600 | Li1H1 | 8.014 | 16 | −8.43561 | 0.008 | 0.0000 |
| VASP | r2scan+rvv10 | 600 | Li1H1 | 8.014 | 56 | −8.43626 | −0.307 | 0.0000 |
| VASP | r2scan+rvv10 (spin) | 500 | Li30Sn8 | 18.597 | 3 | −331.44026 |  | 0.0496 |
| VASP | r2scan+rvv10 | 600 | Li30Sn8 | 18.608 | 4 | −331.71203 | 0.079 | 0.0054 |
| VASP | r2scan+rvv10 | 600 | Li30Sn8 | 18.608 | 8 | −331.67445 | −0.024 | 0.0121 |
| VASP | r2scan+rvv10 (spin) | 500 | Li14Mn2N8 | 8.885 | 8 | −177.44948 |  | 0.1102 |
| VASP | r2scan+rvv10 (spin) | 600 | Li14Mn2N8 | 8.868 | 8 | −177.54246 | −0.010 | 0.0068 |
| VASP | r2scan+rvv10 (spin) | 600 | Li14Mn2N8 | 8.868 | 24 | −177.54252 | −0.016 | 0.0233 |
| VASP | r2scan+rvv10 | 500 | Li14Mn2N8 | 8.868 | 12 | −175.48654 |  | 0.1273 |
| VASP | r2scan+rvv10 (spin) | 500 | Li14Mn2N8 | 8.868 | 12 | −177.44841 |  | 0.0089 |
| VASP | r2scan+rvv10 (spin) | 500 | Li14Mn2N8 | 8.868 | 12 | −177.44743 |  | 0.0084 |
| VASP | r2scan+rvv10 (spin) | 600 | Li14Mn2N8 | 8.868 | 24 | −177.54257 | −0.018 | 0.0233 |
| VASP | r2scan+rvv10 (spin) | 500 | Li14Sn4 | 17.565 | 8 | −161.37037 |  | 0.0787 |
| VASP | r2scan+rvv10 | 600 | Li14Sn4 | 17.584 | 11 | −161.52175 | −0.001 | 0.0247 |
| VASP | r2scan+rvv10 | 600 | Li14Sn4 | 17.584 | 33 | −161.52746 | −0.133 | 0.0597 |
| VASP | r2scan+rvv10 (spin) | 500 | Li2Mn1N1 | 11.374 | 15 | −35.02118 |  | 0.0000 |
| VASP | r2scan+rvv10 (spin) | 600 | Li2Mn1N1 | 11.338 | 28 | −35.05494 | 0.005 | 0.0000 |
| VASP | r2scan+rvv10 (spin) | 500 | Li4Mn2N2 | 11.338 | 90 | −69.85824 |  | 0.0639 |
| VASP | r2scan+rvv10 (spin) | 500 | Li2Mn1N1 | 11.338 | 70 | −35.02674 |  | 0.0000 |
| VASP | r2scan+rvv10 (spin) | 500 | Li2Mn1N1 | 11.338 | 60 | −35.03089 |  | 0.0000 |
| VASP | r2scan+rvv10 (spin) | 500 | Li4Mn2N2 | 11.338 | 36 | −70.40658 |  | 0.0000 |
| VASP | r2scan+rvv10 (spin) | 500 | Li4Mn2N2 | 11.338 | 88 | −70.29296 |  | 0.0691 |
| VASP | r2scan+rvv10 (spin) | 500 | Li2Mn1N1 | 11.338 | 80 | −35.03165 |  | 0.0000 |
| VASP | r2scan+rvv10 (spin) | 500 | Li8Mn4N4 | 11.338 | 64 | −140.70503 |  | 0.0831 |
| VASP | r2scan+rvv10 (spin) | 500 | Li2Mn1N1 | 11.338 | 95 | −35.02805 |  | 0.0000 |
| VASP | r2scan+rvv10 (spin) | 600 | Li4Mn2N2 | 11.146 | 14 | −70.50146 | −0.001 | 0.0000 |
| VASP | r2scan+rvv10 (spin) | 600 | Li4Mn2N2 | 11.146 | 64 | −70.49027 | 0.102 | 0.0000 |
| VASP | r2scan+rvv10 (spin) | 500 | Mn1 | 11.036 | 22 | −15.58073 |  | 0.0000 |
| VASP | r2scan+rvv10 (spin) | 600 | Mn1 | 11.104 | 72 | −15.58174 | −0.119 | 0.0000 |
| VASP | r2scan+rvv10 | 500 | Mn1 | 11.104 | 120 | −15.51126 |  | 0.0000 |
| VASP | r2scan+rvv10 (spin) | 500 | Mn1 | 11.104 | 120 | −15.57607 |  | 0.0000 |
| VASP | r2scan+rvv10 (spin) | 500 | Mn2 | 11.104 | 169 | −31.43055 |  | 0.0000 |
| VASP | r2scan+rvv10 (spin) | 500 | Mn1 | 11.104 | 119 | −15.57558 |  | 0.0000 |
| VASP | r2scan+rvv10 (spin) | 500 | Mn2 | 11.104 | 175 | −31.82110 |  | 0.0000 |
| VASP | r2scan+rvv10 (spin) | 500 | Mn4 | 11.104 | 111 | −62.94173 |  | 0.7838 |
| VASP | r2scan+rvv10 (spin) | 500 | Mn1 | 11.104 | 145 | −15.57616 |  | 0.0000 |
| VASP | r2scan+rvv10 (spin) | 500 | Mn4 | 11.104 | 89 | −63.39985 |  | 0.0000 |
| VASP | r2scan+rvv10 (spin) | 500 | Mn4 | 11.104 | 282 | −63.21919 |  | 0.6366 |
| VASP | r2scan+rvv10 (spin) | 500 | Mn1 | 12.671 | 120 | −15.63864 |  | 0.0000 |
| VASP | r2scan+rvv10 (spin) | 500 | Mn2 | 12.671 | 169 | −31.68986 |  | 0.0000 |
| VASP | r2scan+rvv10 (spin) | 500 | Mn1 | 12.671 | 119 | −15.63880 |  | 0.0000 |
| VASP | r2scan+rvv10 (spin) | 600 | Mn2 | 14.700 | 90 | −32.12105 | 0.210 | 0.0000 |
| VASP | r2scan+rvv10 (spin) | 600 | Mn2 | 14.784 | 70 | −32.12738 | −0.211 | 0.0000 |
| VASP | r2scan+rvv10 (spin) | 600 | Mn4 | 13.713 | 24 | −63.86287 | 0.180 | 0.0016 |
| VASP | r2scan+rvv10 (spin) | 600 | Mn4 | 13.595 | 20 | −63.84300 | −0.034 | 0.0035 |
| VASP | r2scan+rvv10 (spin) | 600 | Mn2 | 14.577 | 98 | −31.90357 | −0.273 | 0.0000 |
| VASP | r2scan+rvv10 (spin) | 600 | Mn2 | 14.571 | 80 | −31.90056 | −0.049 | 0.0000 |
| VASP | r2scan+rvv10 (spin) | 600 | Mn2 | 14.784 | 322 | −32.12341 | −0.070 | 0.0000 |
| VASP | r2scan+rvv10 (spin) | 500 | Mn1 | 11.036 | 120 | −15.57508 |  | 0.0000 |
| VASP | r2scan+rvv10 (spin) | 500 | Mn2 | 11.036 | 175 | −31.80678 |  | 0.0000 |
| VASP | r2scan+rvv10 (spin) | 500 | Mn1 | 11.036 | 119 | −15.57331 |  | 0.0000 |
| VASP | r2scan+rvv10 (spin) | 600 | Mn2 | 14.753 | 90 | −32.12086 | −0.023 | 0.0000 |
| VASP | r2scan+rvv10 (spin) | 600 | Mn2 | 14.773 | 70 | −32.12743 | −0.022 | 0.0000 |
| VASP | r2scan+rvv10 (spin) | 500 | Mn1 | 15.822 | 104 | −15.77815 |  | 0.0000 |
| VASP | r2scan+rvv10 (spin) | 500 | Mn2 | 15.822 | 144 | −31.95419 |  | 0.0000 |
| VASP | r2scan+rvv10 (spin) | 500 | Mn2 | 15.822 | 144 | −31.76099 |  | 0.0000 |
